# Phonons of CuCl2 in DFT: Na2Cu4TeCl8

Calculated with VASP (r²SCAN+rVV10) and phonopy.

## The displacements

| Run | Atom | Displacement (Å) | Energy above the undisplaced cell (meV) | Restoring force over displacement (eV/Å²) | Electronic steps |
| --- | --- | --- | --- | --- | --- |
| 1 | Cl 1 | −0.0005 −0.0164 −0.0114 | 1.53 | 7.300 | 19 |
| 2 | Cl 1 | −0.0173 0.0000 0.0100 | 0.41 | 1.722 | 23 |
| 3 | Cu 31 | −0.0005 −0.0164 −0.0114 | 2.34 | 10.986 | 20 |
| 4 | Cu 31 | −0.0173 0.0000 0.0100 | 0.35 | 1.558 | 22 |
| 5 | Cl 1 | 0.0005 0.0164 0.0114 | 1.50 | 6.835 | 23 |
| 6 | Cl 1 | 0.0173 −0.0000 −0.0100 | 0.39 | 1.791 | 23 |
| 7 | Cu 31 | 0.0005 0.0164 0.0114 | 2.29 | 11.020 | 20 |
| 8 | Cu 31 | 0.0173 −0.0000 −0.0100 | 0.35 | 1.551 | 20 |

## The run that the report quotes

```
DAV:  14    -0.365795065919E+03   -0.82419E-03   -0.10727E-02 10512   0.360E-01    0.364E-01
DAV:  15    -0.365796150663E+03   -0.10847E-02   -0.16468E-03 12936   0.198E-01    0.178E-01
DAV:  16    -0.365796044069E+03    0.10659E-03   -0.25053E-04 12016   0.966E-02    0.118E-01
DAV:  17    -0.365796140585E+03   -0.96516E-04   -0.69155E-04 11048   0.725E-02    0.509E-02
DAV:  18    -0.365796222339E+03   -0.81755E-04   -0.90272E-05 11648   0.405E-02    0.252E-02
DAV:  19    -0.365796213012E+03    0.93277E-05   -0.11859E-05  9368   0.154E-02    0.130E-02
DAV:  20    -0.365796211835E+03    0.11764E-05   -0.10097E-06  4896   0.427E-03
   1 F= -.36579621E+03 E0= -.36579621E+03  d E =-.668015E-20  mag=    15.0001
```

```
  FREE ENERGIE OF THE ION-ELECTRON SYSTEM (eV)
  ---------------------------------------------------
  free  energy   TOTEN  =      -365.79621184 eV

  energy  without entropy=     -365.79621184  energy(sigma->0) =     -365.79621184
 POSITION                                       TOTAL-FORCE (eV/Angst)
 -----------------------------------------------------------------------------------
     -0.77132     -8.25063      4.20971         0.004366     -0.021759      0.003928
     -1.02813     -3.30025     -1.50508         0.000227      0.000836     -0.000297
     -1.02813     -6.60050     -1.50508         0.001310      0.000290      0.002221
     -1.02813     -9.90076     -1.50508         0.001769      0.003847      0.002222
     -1.02813    -13.20101     -1.50508        -0.023472     -0.056773     -0.053797
     -4.13586     -6.60050      4.19227        -0.000478     -0.002385     -0.000244
     -4.13586     -9.90076      4.19227         0.002876      0.001371      0.000890
     -4.13586    -13.20101      4.19227         0.001195      0.000566      0.000375
     -4.39267     -8.25063     -1.52252         0.000983      0.000198      0.000644
     -4.13586     -3.30025      4.19227        -0.000297      0.000556      0.000566
     -7.50040     -4.95038      4.17483         0.000752      0.000532      0.000757
     -7.50040     -8.25063      4.17483         0.001254      0.000071     -0.000017
     -7.50040    -11.55088      4.17483         0.002435      0.000160      0.000235
     -7.50040    -14.85113      4.17483         0.001570     -0.001672      0.001300
     -7.50040     -1.65013      4.17483         0.000547      0.000847      0.001732
     -2.33641     -8.25063      1.48764        -0.029246     -0.063723     -0.060083
     -2.33641    -11.55088      1.48764        -0.000482      0.002942     -0.000207
     -2.33641    -14.85113      1.48764        -0.000942      0.000352     -0.001161
     -2.33641     -1.65013      1.48764        -0.002049      0.001879     -0.002743
     -2.33641     -4.95038      1.48764         0.001927     -0.021359      0.002487
     -5.70095     -6.60050      1.47019        -0.000688     -0.001623     -0.002068
     -5.70095     -9.90076      1.47019         0.000168      0.001135     -0.002195
     -5.70095    -13.20101      1.47019        -0.000886      0.000487     -0.000790
     -5.44414     -8.25063      7.18498        -0.001393      0.000210     -0.000017
     -5.70095     -3.30025      1.47019        -0.001729     -0.000050     -0.000686
     -8.80868    -13.20101      7.16754        -0.001156      0.000608     -0.000143
     -9.06549     -8.25063      1.45275        -0.000931      0.000235     -0.000391
     -8.80868     -3.30025      7.16754         0.000608      0.000481     -0.001515
     -8.80868     -6.60050      7.16754        -0.002702     -0.002342     -0.003596
     -8.80868     -9.90076      7.16754        -0.002583      0.001557     -0.001867
     -1.55437     -6.61694      2.83729         0.047026      0.201358      0.093190
     -1.55386     -9.90076      2.84867         0.002949     -0.023511      0.005660
     -1.55386    -13.20101      2.84867         0.000200     -0.003985     -0.000045
     -1.81068     -8.25063     -2.86612         0.000189     -0.002061     -0.000072
     -1.55386     -3.30025      2.84867         0.003005     -0.018771      0.005688
     -4.91840     -4.95038      2.83123         0.003766     -0.002141      0.000500
     -4.91840     -8.25063      2.83123        -0.006316      0.002100      0.004298
     -4.91840    -11.55088      2.83123        -0.001273      0.000820      0.000383
     -4.91840    -14.85113      2.83123         0.000036      0.002665     -0.000228
     -4.91840     -1.65013      2.83123         0.000872     -0.003704      0.000045
     -8.28294     -3.30025      2.81379         0.000764      0.000659      0.000039
     -8.28294     -6.60050      2.81379        -0.000066      0.002662     -0.000209
     -8.28294     -9.90076      2.81379        -0.001366     -0.003531      0.000414
     -8.28294    -13.20101      2.81379        -0.006374      0.000151      0.004284
     -8.02613     -8.25063      8.52858         0.003638     -0.000185      0.000514
 -----------------------------------------------------------------------------------
    total drift:                                0.000151     -0.000722      0.000134
```

## Frequencies at the wave vectors that the supercell holds, in THz

(0.000, −0.333, −0.000): 1.47 1.54 2.26 3.33 5.11 5.16 8.39 8.60 9.32

(−0.200, −0.067, −0.400): 1.64 1.84 2.67 3.54 3.92 6.23 8.20 8.88 9.21

(0.200, 0.400, 0.400): 1.97 2.32 3.01 3.86 5.08 6.12 8.33 8.84 9.21

(−0.400, 0.200, 0.200): 2.07 2.65 3.28 3.49 5.27 6.00 8.32 8.82 9.74

(0.400, 0.133, −0.200): 2.11 3.07 3.51 3.90 5.32 6.04 8.35 8.87 9.57

Further known sources of error: the electrons' incomplete convergence.
